# Phonons of CuCl2 in DFT: Al3Co2Cu9B2P2Cl36

Calculated with VASP (r²SCAN+rVV10) and phonopy.

## The displacements

| Run | Atom | Displacement (Å) | Energy above the undisplaced cell (meV) | Restoring force over displacement (eV/Å²) | Electronic steps |
| --- | --- | --- | --- | --- | --- |
| 1 | Cl 1 | −0.0006 −0.0164 −0.0114 | 1.54 | 7.327 | 23 |
| 2 | Cl 1 | −0.0173 0.0000 0.0100 | 0.55 | 1.767 | 23 |
| 3 | Cu 31 | −0.0006 −0.0164 −0.0114 | 2.30 | 10.900 | 22 |
| 4 | Cu 31 | −0.0173 0.0000 0.0100 | 0.29 | 1.299 | 22 |
| 5 | Cl 1 | 0.0006 0.0164 0.0114 | 1.52 | 6.869 | 23 |
| 6 | Cl 1 | 0.0173 −0.0000 −0.0100 | 0.26 | 1.821 | 20 |
| 7 | Cu 31 | 0.0006 0.0164 0.0114 | 2.29 | 10.902 | 20 |
| 8 | Cu 31 | 0.0173 −0.0000 −0.0100 | 0.28 | 1.294 | 23 |

## The run that the report quotes

```
DAV:  14    -0.365792469528E+03   -0.90012E-03   -0.99518E-03 10544   0.338E-01    0.377E-01
DAV:  15    -0.365793511375E+03   -0.10418E-02   -0.16382E-03 12544   0.196E-01    0.177E-01
DAV:  16    -0.365793412651E+03    0.98723E-04   -0.27321E-04 12400   0.884E-02    0.111E-01
DAV:  17    -0.365793497761E+03   -0.85109E-04   -0.47965E-04 11192   0.640E-02    0.455E-02
DAV:  18    -0.365793595097E+03   -0.97336E-04   -0.79304E-05 11720   0.363E-02    0.214E-02
DAV:  19    -0.365793588647E+03    0.64494E-05   -0.10802E-05  9128   0.147E-02    0.120E-02
DAV:  20    -0.365793587715E+03    0.93214E-06   -0.82078E-07  4720   0.383E-03
   1 F= -.36579359E+03 E0= -.36579359E+03  d E =-.149233E-11  mag=    14.9999
```

```
  FREE ENERGIE OF THE ION-ELECTRON SYSTEM (eV)
  ---------------------------------------------------
  free  energy   TOTEN  =      -365.79358772 eV

  energy  without entropy=     -365.79358772  energy(sigma->0) =     -365.79358772
 POSITION                                       TOTAL-FORCE (eV/Angst)
 -----------------------------------------------------------------------------------
     -0.76627     -8.25246      4.21269         0.005078      0.021554     -0.004483
     -1.04483     -3.30099     -1.51087         0.008997     -0.002202      0.000516
     -1.04483     -6.60197     -1.51087         0.008182     -0.001583     -0.000369
     -1.04483     -9.90295     -1.51087         0.007707     -0.002574     -0.000379
     -1.04483    -13.20394     -1.51087         0.036018      0.064859      0.059839
     -4.12275     -6.60197      4.18195         0.009894      0.001061      0.002089
     -4.12275     -9.90295      4.18195         0.006638     -0.000091      0.000946
     -4.12275    -13.20394      4.18195         0.008014      0.000723     -0.000198
     -4.40131     -8.25246     -1.54160         0.008065     -0.000205     -0.001860
     -4.12275     -3.30099      4.18195         0.009554     -0.001879     -0.000331
     -7.47922     -4.95148      4.15122         0.008454      0.000750     -0.000564
     -7.47922     -8.25246      4.15122         0.007757     -0.000080     -0.001246
     -7.47922    -11.55345      4.15122         0.006758     -0.001477     -0.000037
     -7.47922    -14.85443      4.15122         0.007906      0.000374      0.000556
     -7.47922     -1.65049      4.15122         0.008954      0.000431      0.000132
     -2.31164     -8.25246      1.48013         0.016508      0.057029      0.055990
     -2.31164    -11.55344      1.48013        -0.008515     -0.004201     -0.000068
     -2.31164    -14.85443      1.48013        -0.008340     -0.001540     -0.000758
     -2.31164     -1.65049      1.48013        -0.007257     -0.000451      0.000809
     -2.31164     -4.95147      1.48013        -0.010923      0.022491     -0.003035
     -5.66812     -6.60197      1.44940        -0.008643      0.000396      0.000148
     -5.66812     -9.90295      1.44940        -0.009492      0.000214      0.000254
     -5.66812    -13.20393      1.44940        -0.008156      0.000879      0.000520
     -5.38956     -8.25246      7.17295        -0.007456     -0.000134      0.001197
     -5.66812     -3.30098      1.44940        -0.007315     -0.001187      0.000420
     -8.74603    -13.20393      7.14222        -0.007856      0.000752     -0.000110
     -9.02459     -8.25246      1.41866        -0.007889     -0.000179      0.001569
     -8.74603     -3.30098      7.14222        -0.009626     -0.001718      0.001259
     -8.74603     -6.60197      7.14222        -0.006637      0.001107      0.001697
     -8.74603     -9.90295      7.14222        -0.006724     -0.000185     -0.000055
     -1.53840     -6.58554      2.85780        -0.051045     -0.199533     -0.092554
     -1.53896     -9.90295      2.84641        -0.002730      0.020604     -0.005795
     -1.53896    -13.20394      2.84641         0.000096      0.003982      0.000028
     -1.81752     -8.25246     -2.87715         0.000069      0.002044      0.000002
     -1.53896     -3.30098      2.84641        -0.002665      0.019167     -0.005758
     -4.89543     -4.95148      2.81568        -0.003614      0.002109     -0.000549
     -4.89543     -8.25246      2.81568         0.006429     -0.002038     -0.004266
     -4.89543    -11.55344      2.81568         0.001362     -0.000784     -0.000439
     -4.89543    -14.85443      2.81568         0.000035      0.000004      0.000159
     -4.89543     -1.65049      2.81568        -0.000763      0.001109     -0.000079
     -8.25191     -3.30098      2.78494        -0.000836     -0.000620     -0.000103
     -8.25191     -6.60197      2.78494        -0.000020      0.000004      0.000159
     -8.25191     -9.90295      2.78494         0.001318      0.000951     -0.000412
     -8.25191    -13.20394      2.78494         0.006409     -0.000133     -0.004286
     -7.97335     -8.25246      8.50850        -0.003698      0.000201     -0.000557
 -----------------------------------------------------------------------------------
    total drift:                               -0.004633     -0.000471      0.001349
```

## Frequencies at the wave vectors that the supercell holds, in THz

(0.000, 0.333, 0.000): 1.44 1.55 2.28 3.36 5.11 5.18 8.40 8.60 9.31

(0.200, 0.067, 0.400): 1.65 1.83 2.68 3.55 3.92 6.24 8.21 8.88 9.21

(0.200, 0.400, 0.400): 1.98 2.36 3.04 3.86 5.09 6.13 8.34 8.84 9.21

(0.400, −0.200, −0.200): 2.08 2.66 3.29 3.50 5.27 6.01 8.32 8.82 9.74

(−0.400, −0.467, 0.200): 2.13 3.08 3.52 3.91 5.32 6.03 8.36 8.88 9.58

Further known sources of error: the electrons' incomplete convergence.
